# A search for the first reaction for F2-1: Cs16ScGaFeCoH28

Its self-consistent runs, the preliminary ones and those for corrections included. Energies and band edges depend on the cutoff and k-points, and different programs and functionals share no zero
| Program | Functional | Cutoff (eV) | Cell | Å³/atom | k-points | Energy (eV) | Pressure (GPa) | Largest force (eV/Å) |
| --- | --- | --- | --- | --- | --- | --- | --- | --- |
| VASP | r2scan+rvv10 (spin) | 500 | Cs1H1 | 27.837 | 10 | −30.25077 |  | 0.0000 |
| VASP | r2scan+rvv10 | 600 | Cs1H1 | 26.708 | 8 | −30.25520 | 0.023 | 0.0000 |
| VASP | r2scan+rvv10 | 600 | Cs1H1 | 26.708 | 28 | −30.25597 | −0.017 | 0.0000 |
| VASP | r2scan+rvv10 (spin) | 500 | Sc6H18 | 7.452 | 7 | −157.78281 |  | 0.0517 |
| VASP | r2scan+rvv10 | 600 | Sc6H18 | 7.340 | 7 | −157.91854 | −0.008 | 0.0097 |
| VASP | r2scan+rvv10 | 600 | Sc6H18 | 7.340 | 24 | −157.90860 | −0.092 | 0.0349 |
| VASP | r2scan+rvv10 | 600 | Sc6H18 | 7.340 | 42 | −157.91564 | −0.067 | 0.0222 |
| VASP | r2scan+rvv10 (spin) | 500 | Cs3H6Co1 | 17.860 | 4 | −116.06579 |  | 0.0481 |
| VASP | r2scan+rvv10 | 600 | Cs3H6Co1 | 17.302 | 3 | −116.12066 | 0.007 | 0.0007 |
| VASP | r2scan+rvv10 | 600 | Cs3H6Co1 | 17.302 | 10 | −116.14086 | −0.168 | 0.0042 |
| VASP | r2scan+rvv10 (spin) | 500 | Cs2Fe1H8 | 17.312 | 10 | −96.72563 |  | 0.1923 |
| VASP | r2scan+rvv10 | 600 | Cs2Fe1H8 | 16.488 | 8 | −96.87480 | 0.068 | 0.0245 |
| VASP | r2scan+rvv10 | 600 | Cs2Fe1H8 | 16.488 | 39 | −96.87486 | −0.124 | 0.0248 |
| VASP | r2scan+rvv10 (spin) | 500 | Cs4Ga4H16 | 19.266 | 6 | −210.14110 |  | 0.0741 |
| VASP | r2scan+rvv10 | 600 | Cs4Ga4H16 | 18.504 | 5 | −210.23060 | 0.001 | 0.0145 |
| VASP | r2scan+rvv10 | 600 | Cs4Ga4H16 | 18.504 | 16 | −210.24044 | −0.076 | 0.0135 |
| VASP | r2scan+rvv10 (spin) | 500 | Cs1H1 | 32.500 | 8 | −30.24009 |  | 0.0000 |
| VASP | r2scan+rvv10 | 600 | Cs1H1 | 31.074 | 8 | −30.24491 | 0.018 | 0.0000 |
| VASP | r2scan+rvv10 | 600 | Cs1H1 | 31.074 | 20 | −30.24570 | 0.002 | 0.0000 |
| VASP | r2scan+rvv10 | 600 | C1O2 | 650.000 | 1 | −25.19197 | −0.000 | 0.0070 |
| VASP | r2scan+rvv10 | 600 | C1O2 | 650.000 | 1 | −25.19196 | −0.000 | 0.0071 |
| VASP | r2scan+rvv10 (spin) | 500 | C4O8 | 17.268 | 4 | −101.83379 |  | 0.3835 |
| VASP | r2scan+rvv10 | 600 | C4O8 | 13.412 | 4 | −102.13509 | −0.075 | 0.0238 |
| VASP | r2scan+rvv10 | 600 | C4O8 | 13.446 | 4 | −102.13466 | −0.008 | 0.0006 |
| VASP | r2scan+rvv10 | 600 | C4O8 | 13.446 | 15 | −102.13500 | −0.185 | 0.0004 |
| VASP | r2scan+rvv10 (spin) | 500 | C4O8 | 14.733 | 6 | −102.00402 |  | 0.3249 |
| VASP | r2scan+rvv10 | 600 | C4O8 | 13.441 | 4 | −102.13432 | −0.038 | 0.0099 |
| VASP | r2scan+rvv10 | 600 | C4O8 | 13.441 | 15 | −102.13514 | −0.208 | 0.0097 |
| VASP | r2scan+rvv10 (spin) | 500 | C2O4 | 14.759 | 18 | −50.96311 |  | 0.3321 |
| VASP | r2scan+rvv10 | 600 | C2O4 | 13.429 | 15 | −51.01568 | −0.078 | 0.0307 |
| VASP | r2scan+rvv10 | 600 | C2O4 | 13.429 | 60 | −51.01582 | −0.232 | 0.0301 |
| VASP | r2scan+rvv10 (spin) | 500 | H4C1 | 12.185 | 10 | −24.72815 |  | 0.0042 |
| VASP | r2scan+rvv10 | 600 | H4C1 | 9.029 | 8 | −24.77863 | 0.010 | 0.0042 |
| VASP | r2scan+rvv10 | 600 | H4C1 | 8.974 | 8 | −24.77878 | −0.002 | 0.0001 |
| VASP | r2scan+rvv10 | 600 | H4C1 | 8.974 | 29 | −24.77927 | −0.202 | 0.0008 |
| VASP | r2scan+rvv10 (spin) | 500 | Co2Fe5 | 11.444 | 16 | −104.71352 |  | 0.0771 |
| VASP | r2scan+rvv10 (spin) | 600 | Co2Fe5 | 11.340 | 16 | −105.11903 | −0.005 | 0.0092 |
| VASP | r2scan+rvv10 | 500 | Co2Fe5 | 11.340 | 40 | −96.04395 |  | 0.2188 |
| VASP | r2scan+rvv10 (spin) | 500 | Co2Fe5 | 11.340 | 40 | −104.71302 |  | 0.0262 |
| VASP | r2scan+rvv10 (spin) | 500 | Co2Fe5 | 11.340 | 40 | −102.51907 |  | 0.3379 |
| VASP | r2scan+rvv10 (spin) | 500 | Co2Fe5 | 11.340 | 40 | −102.00036 |  | 0.5776 |
| VASP | r2scan+rvv10 (spin) | 500 | Co2Fe5 | 11.340 | 40 | −101.85093 |  | 0.5677 |
| VASP | r2scan+rvv10 (spin) | 500 | Co2Fe5 | 11.340 | 40 | −104.71302 |  | 0.0308 |
| VASP | r2scan+rvv10 (spin) | 500 | Co2Fe5 | 11.340 | 40 | −102.87596 |  | 0.4565 |
| VASP | r2scan+rvv10 (spin) | 500 | Co2Fe5 | 11.340 | 40 | −102.00784 |  | 0.4987 |
| VASP | r2scan+rvv10 (spin) | 500 | Co4Fe10 | 11.340 | 21 | −206.57412 |  | 0.5860 |
| VASP | r2scan+rvv10 (spin) | 500 | Co2Fe5 | 11.340 | 42 | −104.71198 |  | 0.0335 |
| VASP | r2scan+rvv10 (spin) | 500 | Co4Fe10 | 11.340 | 21 | −204.46287 |  | 0.4565 |
| VASP | r2scan+rvv10 (spin) | 600 | Co2Fe5 | 11.340 | 72 | −105.12277 | 0.057 | 0.0077 |
| VASP | r2scan+rvv10 (spin) | 500 | Fe5Co3 | 11.393 | 8 | −119.17924 |  | 0.0000 |
| VASP | r2scan+rvv10 (spin) | 600 | Fe5Co3 | 11.312 | 10 | −119.55091 | 0.194 | 0.0000 |
| VASP | r2scan+rvv10 | 500 | Fe5Co3 | 11.312 | 20 | −109.05511 |  | 0.0000 |
| VASP | r2scan+rvv10 (spin) | 500 | Fe5Co3 | 11.312 | 20 | −119.06157 |  | 0.0000 |
| VASP | r2scan+rvv10 (spin) | 500 | Fe5Co3 | 11.312 | 20 | −117.32312 |  | 0.0000 |
| VASP | r2scan+rvv10 (spin) | 500 | Fe5Co3 | 11.312 | 20 | −117.32320 |  | 0.0000 |
| VASP | r2scan+rvv10 (spin) | 500 | Fe5Co3 | 11.312 | 64 | −115.48616 |  | 0.0000 |
| VASP | r2scan+rvv10 (spin) | 500 | Fe10Co6 | 11.312 | 14 | −231.69335 |  | 0.7755 |
| VASP | r2scan+rvv10 (spin) | 500 | Fe5Co3 | 11.312 | 22 | −119.06931 |  | 0.0000 |
| VASP | r2scan+rvv10 (spin) | 500 | Fe10Co6 | 11.312 | 14 | −231.30638 |  | 0.0701 |
| VASP | r2scan+rvv10 (spin) | 600 | Fe5Co3 | 11.312 | 29 | −119.48028 | −0.944 | 0.0000 |
| VASP | r2scan+rvv10 (spin) | 500 | Cs4Ga4H8 | 22.192 | 8 | −181.54702 |  | 0.0823 |
| VASP | r2scan+rvv10 | 600 | Cs4Ga4H8 | 21.553 | 6 | −181.54505 | −0.019 | 0.0063 |
| VASP | r2scan+rvv10 | 600 | Cs4Ga4H8 | 21.553 | 18 | −181.60046 | −0.015 | 0.0187 |
| VASP | r2scan+rvv10 (spin) | 500 | Cs2H2O2 | 18.378 | 17 | −79.61157 |  | 0.0591 |
| VASP | r2scan+rvv10 | 600 | Cs2H2O2 | 17.827 | 12 | −79.62545 | 0.046 | 0.0349 |
| VASP | r2scan+rvv10 | 600 | Cs2H2O2 | 17.827 | 42 | −79.62618 | 0.011 | 0.0333 |
| VASP | r2scan+rvv10 (spin) | 500 | Cs4Sc12O20 | 14.426 | 6 | −509.78080 |  | 0.0710 |
| VASP | r2scan+rvv10 | 600 | Cs4Sc12O20 | 14.222 | 5 | −509.88458 | 0.059 | 0.0148 |
| VASP | r2scan+rvv10 | 600 | Cs4Sc12O20 | 14.222 | 18 | −509.88506 | 0.089 | 0.0145 |
| VASP | r2scan+rvv10 (spin) | 500 | Fe4Co2 | 11.495 | 21 | −89.48091 |  | 0.2181 |
| VASP | r2scan+rvv10 (spin) | 600 | Fe4Co2 | 11.273 | 33 | −89.82323 | −0.024 | 0.0002 |
| VASP | r2scan+rvv10 | 500 | Fe4Co2 | 11.273 | 68 | −82.06298 |  | 0.2649 |
| VASP | r2scan+rvv10 (spin) | 500 | Fe4Co2 | 11.273 | 68 | −89.51592 |  | 0.0227 |
| VASP | r2scan+rvv10 (spin) | 500 | Fe4Co2 | 11.273 | 68 | −87.58842 |  | 0.5762 |
| VASP | r2scan+rvv10 (spin) | 500 | Fe4Co2 | 11.273 | 68 | −87.86101 |  | 0.2648 |
| VASP | r2scan+rvv10 (spin) | 500 | Fe4Co2 | 11.273 | 68 | −87.75603 |  | 0.3743 |
| VASP | r2scan+rvv10 (spin) | 500 | Fe4Co2 | 11.273 | 68 | −89.51593 |  | 0.0240 |
| VASP | r2scan+rvv10 (spin) | 500 | Fe4Co2 | 11.273 | 68 | −87.75603 |  | 0.3722 |
| VASP | r2scan+rvv10 (spin) | 500 | Fe8Co4 | 11.273 | 44 | −176.79913 |  | 0.6342 |
| VASP | r2scan+rvv10 (spin) | 500 | Fe8Co4 | 11.273 | 44 | −176.79915 |  | 0.6339 |
| VASP | r2scan+rvv10 (spin) | 500 | Fe8Co4 | 11.273 | 45 | −174.66687 |  | 1.0018 |
| VASP | r2scan+rvv10 (spin) | 500 | Fe4Co2 | 11.273 | 79 | −89.49909 |  | 0.0256 |
| VASP | r2scan+rvv10 (spin) | 600 | Fe4Co2 | 11.273 | 126 | −89.83470 | 0.240 | 0.0161 |
| VASP | r2scan+rvv10 (spin) | 500 | Fe1Co1 | 11.238 | 30 | −29.50171 |  | 0.0000 |
| VASP | r2scan+rvv10 (spin) | 600 | Fe1Co1 | 11.275 | 90 | −29.62015 | −0.060 | 0.0000 |
| VASP | r2scan+rvv10 | 500 | Fe1Co1 | 11.275 | 168 | −27.00294 |  | 0.0000 |
| VASP | r2scan+rvv10 (spin) | 500 | Fe1Co1 | 11.275 | 168 | −29.51555 |  | 0.0000 |
| VASP | r2scan+rvv10 (spin) | 500 | Fe2Co2 | 11.275 | 102 | −57.33476 |  | 0.0000 |
| VASP | r2scan+rvv10 (spin) | 500 | Fe1Co1 | 11.275 | 201 | −29.51371 |  | 0.0000 |
| VASP | r2scan+rvv10 (spin) | 500 | Fe2Co2 | 11.275 | 160 | −57.02421 |  | 0.0000 |
| VASP | r2scan+rvv10 (spin) | 500 | Fe1Co1 | 11.275 | 180 | −29.51478 |  | 0.0000 |
| VASP | r2scan+rvv10 (spin) | 500 | Fe2Co2 | 11.275 | 180 | −57.50628 |  | 1.0326 |
| VASP | r2scan+rvv10 (spin) | 500 | Fe1Co1 | 11.275 | 180 | −29.51688 |  | 0.0000 |
| VASP | r2scan+rvv10 (spin) | 500 | Fe4Co4 | 11.275 | 93 | −114.41505 |  | 0.0000 |
| VASP | r2scan+rvv10 (spin) | 500 | Fe4Co4 | 11.275 | 93 | −118.05493 |  | 0.0000 |
| VASP | r2scan+rvv10 (spin) | 600 | Fe1Co1 | 11.275 | 392 | −29.61837 | 0.149 | 0.0000 |
| VASP | r2scan+rvv10 (spin) | 500 | Sc16O24 | 11.878 | 4 | −512.31870 |  | 0.0277 |
| VASP | r2scan+rvv10 | 600 | Sc16O24 | 11.799 | 3 | −512.43558 | 0.030 | 0.0024 |
| VASP | r2scan+rvv10 | 600 | Sc16O24 | 11.799 | 8 | −512.43739 | 0.024 | 0.0014 |
| VASP | r2scan+rvv10 (spin) | 500 | Cs16Ga10H30 | 23.243 | 3 | −649.83626 |  | 0.1912 |
| VASP | r2scan+rvv10 | 600 | Cs16Ga10H30 | 22.105 | 2 | −650.09022 | −0.019 | 0.0237 |
| VASP | r2scan+rvv10 | 600 | Cs16Ga10H30 | 22.105 | 3 | −650.09106 | 0.006 | 0.0251 |
| VASP | r2scan+rvv10 (spin) | 500 | Cs2H2O2 | 18.294 | 18 | −79.59655 |  | 0.0815 |
| VASP | r2scan+rvv10 | 600 | Cs2H2O2 | 17.881 | 12 | −79.62556 | −0.107 | 0.0304 |
| VASP | r2scan+rvv10 | 600 | Cs2H2O2 | 17.881 | 63 | −79.62603 | −0.135 | 0.0301 |
| VASP | r2scan+rvv10 (spin) | 500 | Co1Fe4 | 11.575 | 18 | −75.19535 |  | 0.1232 |
| VASP | r2scan+rvv10 (spin) | 600 | Co1Fe4 | 11.362 | 21 | −75.45698 | −0.125 | 0.0088 |
| VASP | r2scan+rvv10 | 500 | Co1Fe4 | 11.362 | 60 | −69.02606 |  | 0.1968 |
| VASP | r2scan+rvv10 (spin) | 500 | Co1Fe4 | 11.362 | 60 | −75.15745 |  | 0.0541 |
| VASP | r2scan+rvv10 (spin) | 500 | Co1Fe4 | 11.362 | 60 | −73.72670 |  | 0.7450 |
| VASP | r2scan+rvv10 (spin) | 500 | Co1Fe4 | 11.362 | 60 | −73.63941 |  | 0.8992 |
| VASP | r2scan+rvv10 (spin) | 500 | Co1Fe4 | 11.362 | 60 | −75.15745 |  | 0.0600 |
| VASP | r2scan+rvv10 (spin) | 500 | Co1Fe4 | 11.362 | 60 | −73.72670 |  | 0.7444 |
| VASP | r2scan+rvv10 (spin) | 500 | Co1Fe4 | 11.362 | 60 | −72.22792 |  | 0.8521 |
| VASP | r2scan+rvv10 (spin) | 500 | Co2Fe8 | 11.362 | 62 | −145.87980 |  | 0.4003 |
| VASP | r2scan+rvv10 (spin) | 500 | Co1Fe4 | 11.362 | 65 | −75.15271 |  | 0.0546 |
| VASP | r2scan+rvv10 (spin) | 500 | Co2Fe8 | 11.362 | 62 | −145.95859 |  | 0.4273 |
| VASP | r2scan+rvv10 (spin) | 600 | Co1Fe4 | 11.362 | 87 | −75.44963 | 0.165 | 0.0432 |
| VASP | r2scan+rvv10 (spin) | 500 | Fe4Co3 | 11.515 | 15 | −103.66356 |  | 0.1160 |
| VASP | r2scan+rvv10 (spin) | 600 | Fe4Co3 | 11.350 | 21 | −104.13222 | 0.267 | 0.0301 |
| VASP | r2scan+rvv10 | 500 | Fe4Co3 | 11.350 | 40 | −94.94001 |  | 0.2548 |
| VASP | r2scan+rvv10 (spin) | 500 | Fe4Co3 | 11.350 | 40 | −103.75494 |  | 0.0646 |
| VASP | r2scan+rvv10 (spin) | 500 | Fe4Co3 | 11.350 | 40 | −102.09785 |  | 0.8121 |
| VASP | r2scan+rvv10 (spin) | 500 | Fe4Co3 | 11.350 | 40 | −100.75862 |  | 1.1781 |
| VASP | r2scan+rvv10 (spin) | 500 | Fe4Co3 | 11.350 | 40 | −103.75494 |  | 0.0637 |
| VASP | r2scan+rvv10 (spin) | 500 | Fe4Co3 | 11.350 | 40 | −103.75494 |  | 0.0578 |
| VASP | r2scan+rvv10 (spin) | 500 | Fe4Co3 | 11.350 | 40 | −101.99404 |  | 0.8718 |
| VASP | r2scan+rvv10 (spin) | 500 | Fe4Co3 | 11.350 | 40 | −103.75494 |  | 0.0613 |
| VASP | r2scan+rvv10 (spin) | 500 | Fe8Co6 | 11.350 | 28 | −205.71031 |  | 0.3818 |
| VASP | r2scan+rvv10 (spin) | 500 | Fe8Co6 | 11.350 | 51 | −200.70604 |  | 0.5466 |
| VASP | r2scan+rvv10 (spin) | 500 | Fe4Co3 | 11.350 | 51 | −103.77722 |  | 0.0469 |
| VASP | r2scan+rvv10 (spin) | 600 | Fe4Co3 | 11.350 | 72 | −104.15097 | −0.231 | 0.0497 |
| VASP | r2scan+rvv10 (spin) | 500 | Cs4H4O4 | 18.362 | 11 | −159.21369 |  | 0.0900 |
| VASP | r2scan+rvv10 | 600 | Cs4H4O4 | 17.786 | 8 | −159.24869 | 0.075 | 0.0354 |
| VASP | r2scan+rvv10 | 600 | Cs4H4O4 | 17.786 | 33 | −159.24926 | 0.061 | 0.0327 |
| VASP | r2scan+rvv10 (spin) | 500 | Co2Fe3 | 11.505 | 18 | −74.22411 |  | 0.0395 |
| VASP | r2scan+rvv10 (spin) | 600 | Co2Fe3 | 11.360 | 21 | −74.50243 | −0.007 | 0.0148 |
| VASP | r2scan+rvv10 | 500 | Co2Fe3 | 11.360 | 60 | −67.98053 |  | 0.2823 |
| VASP | r2scan+rvv10 (spin) | 500 | Co2Fe3 | 11.360 | 60 | −74.27228 |  | 0.0601 |
| VASP | r2scan+rvv10 (spin) | 500 | Co2Fe3 | 11.360 | 60 | −72.55814 |  | 0.7627 |
| VASP | r2scan+rvv10 (spin) | 500 | Co2Fe3 | 11.360 | 60 | −72.63445 |  | 1.3047 |
| VASP | r2scan+rvv10 (spin) | 500 | Co2Fe3 | 11.360 | 60 | −72.59198 |  | 0.7899 |
| VASP | r2scan+rvv10 (spin) | 500 | Co2Fe3 | 11.360 | 60 | −74.27228 |  | 0.0568 |
| VASP | r2scan+rvv10 (spin) | 500 | Co4Fe6 | 11.360 | 62 | −143.57167 |  | 0.5731 |
| VASP | r2scan+rvv10 (spin) | 500 | Co2Fe3 | 11.360 | 65 | −74.26783 |  | 0.0486 |
| VASP | r2scan+rvv10 (spin) | 500 | Co4Fe6 | 11.360 | 62 | −143.66677 |  | 0.5312 |
| VASP | r2scan+rvv10 (spin) | 500 | Co4Fe6 | 11.360 | 62 | −144.13100 |  | 0.3067 |
| VASP | r2scan+rvv10 (spin) | 600 | Co2Fe3 | 11.360 | 87 | −74.53656 | −0.397 | 0.0669 |
| VASP | r2scan+rvv10 (spin) | 500 | Fe3Co1 | 11.445 | 24 | −59.94807 |  | 0.0000 |
| VASP | r2scan+rvv10 (spin) | 600 | Fe3Co1 | 11.298 | 27 | −60.16698 | −0.014 | 0.0000 |
| VASP | r2scan+rvv10 | 500 | Fe3Co1 | 11.298 | 64 | −55.04834 |  | 0.0000 |
| VASP | r2scan+rvv10 (spin) | 500 | Fe3Co1 | 11.298 | 64 | −59.95236 |  | 0.0000 |
| VASP | r2scan+rvv10 (spin) | 500 | Fe3Co1 | 11.298 | 64 | −58.37002 |  | 0.0000 |
| VASP | r2scan+rvv10 (spin) | 500 | Fe3Co1 | 11.298 | 100 | −58.11593 |  | 0.0000 |
| VASP | r2scan+rvv10 (spin) | 500 | Fe3Co1 | 11.298 | 64 | −58.37003 |  | 0.0000 |
| VASP | r2scan+rvv10 (spin) | 500 | Fe6Co2 | 11.298 | 39 | −117.08619 |  | 1.0783 |
| VASP | r2scan+rvv10 (spin) | 500 | Fe3Co1 | 11.298 | 69 | −59.94008 |  | 0.0000 |
| VASP | r2scan+rvv10 (spin) | 500 | Fe6Co2 | 11.298 | 39 | −117.05685 |  | 0.7356 |
| VASP | r2scan+rvv10 (spin) | 500 | Fe6Co2 | 11.298 | 39 | −116.95849 |  | 0.7262 |
| VASP | r2scan+rvv10 (spin) | 600 | Fe3Co1 | 11.298 | 231 | −60.17332 | 0.532 | 0.0000 |
| VASP | r2scan+rvv10 (spin) | 500 | Cs5Co3H12 | 16.432 | 5 | −219.22036 |  | 0.0880 |
| VASP | r2scan+rvv10 (spin) | 600 | Cs5Co3H12 | 15.963 | 4 | −219.40719 | −0.043 | 0.0206 |
| VASP | r2scan+rvv10 | 500 | Cs5Co3H12 | 15.963 | 4 | −217.82822 |  | 0.4145 |
| VASP | r2scan+rvv10 (spin) | 500 | Cs5Co3H12 | 15.963 | 4 | −219.25132 |  | 0.0236 |
| VASP | r2scan+rvv10 (spin) | 500 | Cs10Co6H24 | 15.963 | 7 | −438.49075 |  | 0.0178 |
| VASP | r2scan+rvv10 (spin) | 500 | Cs5Co3H12 | 15.963 | 8 | −219.24519 |  | 0.0222 |
| VASP | r2scan+rvv10 (spin) | 600 | Cs5Co3H12 | 15.963 | 10 | −219.40293 | −0.104 | 0.0201 |
| VASP | r2scan+rvv10 | 600 | C1H4 | 390.000 | 1 | −24.65855 | −0.006 | 0.0013 |
| VASP | r2scan+rvv10 | 600 | C1H4 | 390.000 | 1 | −24.65856 | −0.006 | 0.0012 |
